# More states and competing phases in DFT: MnAg2B12O21

DFT here is VASP in r²SCAN+rVV10.

S18, as DFT relaxed it:
P1; a 4.507, b 9.499, c 9.674, α 64.9, β 89.4, γ 83.4
Mn 0.058 0.038 0.966
Ag 0.931 0.318 0.354
Ag 0.586 0.660 0.771
B 0.089 0.884 0.831
B 0.982 0.159 0.154
B 0.983 0.335 0.858
B 0.010 0.857 0.251
B 0.036 0.185 0.684
B 0.802 0.758 0.048
B 0.685 0.993 0.369
B 0.664 0.421 0.621
B 0.339 0.579 0.382
B 0.328 0.004 0.591
B 0.503 0.528 0.174
B 0.260 0.390 0.039
O 0.217 0.873 0.699
O 0.708 0.627 0.160
O 0.166 0.428 0.895
O 0.767 0.135 0.270
O 0.813 0.308 0.586
O 0.214 0.724 0.299
O 0.252 0.148 0.590
O 0.309 0.896 0.935
O 0.175 0.267 0.162
O 0.801 0.860 0.358
O 0.751 0.436 0.748
O 0.363 0.475 0.311
O 0.891 0.043 0.785
O 0.839 0.877 0.094
O 0.847 0.216 0.996
O 0.903 0.762 0.914
O 0.170 0.227 0.802
O 0.158 0.005 0.173
O 0.502 0.981 0.486
O 0.446 0.488 0.058
O 0.439 0.529 0.530
Mn has 6 O at 1.78–1.97 Å; Ag has 4 or 5 O at 2.27–2.67 Å; B has 3 or 4 O at 1.32–1.64 Å.

The relaxation of S18 on the coarser k-mesh, printed by the script:
step   energy/eV  volume/Å³  force/(eV/Å)  pressure/GPa  cycles
   1  -344.14576    379.379        0.2689         0.328      21
   2  -344.14861    373.454        0.2715         1.066      11
   3  -344.17638    374.545         0.178        -0.051      12
   4  -344.18286    375.187        0.1231        -0.222      12
   5  -344.19084     374.29        0.2026        -0.387      12
   6   -344.1959    373.134        0.2529        -0.367      12
   7  -344.19992    372.407        0.0973        -0.047      10
   8  -344.19924    372.131        0.1528        -0.053      11
   9  -344.20176    372.737        0.0515         -0.01      11
  10   -344.2026    372.602        0.0694        -0.096      11
  11  -344.20315    372.349        0.0256        -0.085      11

VASP's OSZICAR for S18, on the final 5×3×3 k-mesh:
       N       E                     dE             d eps       ncg     rms          rms(c)
DAV:   1     0.379254952489E+04    0.37925E+04   -0.11610E+05 17442   0.183E+03
DAV:   2     0.126483307250E+03   -0.36661E+04   -0.33757E+04 20072   0.967E+02
DAV:   3    -0.422982226859E+03   -0.54947E+03   -0.52432E+03 25512   0.357E+02
DAV:   4    -0.458854772650E+03   -0.35873E+02   -0.35051E+02 26816   0.109E+02
DAV:   5    -0.460554225113E+03   -0.16995E+01   -0.16629E+01 23584   0.194E+01
DAV:   6    -0.460723769950E+03   -0.16954E+00   -0.16776E+00 26080   0.770E+00    0.414E+01
DAV:   7    -0.352351610112E+03    0.10837E+03   -0.48036E+01 24744   0.654E+01    0.206E+01
DAV:   8    -0.345220183761E+03    0.71314E+01   -0.23028E+01 26296   0.461E+01    0.167E+01
DAV:   9    -0.344672512091E+03    0.54767E+00   -0.40490E+00 25752   0.372E+01    0.101E+01
DAV:  10    -0.344108059200E+03    0.56445E+00   -0.22840E+00 25560   0.940E+00    0.711E+00
DAV:  11    -0.344160868600E+03   -0.52809E-01   -0.11867E+00 24762   0.760E+00    0.357E+00
DAV:  12    -0.344196052038E+03   -0.35183E-01   -0.35228E-01 25780   0.649E+00    0.117E+00
DAV:  13    -0.344204179345E+03   -0.81273E-02   -0.60942E-02 26196   0.234E+00    0.493E-01
DAV:  14    -0.344203223053E+03    0.95629E-03   -0.12870E-02 24490   0.805E-01    0.291E-01
DAV:  15    -0.344203695115E+03   -0.47206E-03   -0.27901E-03 24940   0.545E-01    0.136E-01
DAV:  16    -0.344203790715E+03   -0.95601E-04   -0.93124E-04 24302   0.153E-01    0.973E-02
DAV:  17    -0.344203752964E+03    0.37752E-04   -0.26172E-04 23508   0.263E-01    0.378E-02
DAV:  18    -0.344203744014E+03    0.89494E-05   -0.12594E-04 19946   0.931E-02    0.258E-02
DAV:  19    -0.344203740310E+03    0.37045E-05   -0.54791E-05 15646   0.843E-02
   1 F= -.34420374E+03 E0= -.34420374E+03  d E =-.178967E-12  mag=     2.9995

S19, as DFT relaxed it:
P1; a 4.514, b 9.502, c 9.669, α 64.9, β 89.4, γ 83.5
Mn 0.065 0.033 0.965
Ag 0.939 0.314 0.352
Ag 0.587 0.654 0.768
B 0.097 0.879 0.830
B 0.991 0.153 0.153
B 0.990 0.330 0.857
B 0.017 0.852 0.250
B 0.043 0.179 0.683
B 0.810 0.752 0.047
B 0.693 0.988 0.368
B 0.672 0.415 0.620
B 0.346 0.573 0.381
B 0.335 0.999 0.589
B 0.510 0.522 0.172
B 0.268 0.385 0.038
O 0.225 0.868 0.698
O 0.715 0.622 0.159
O 0.173 0.422 0.894
O 0.777 0.130 0.270
O 0.821 0.303 0.585
O 0.221 0.718 0.298
O 0.259 0.142 0.589
O 0.316 0.891 0.934
O 0.184 0.261 0.161
O 0.808 0.855 0.357
O 0.759 0.431 0.747
O 0.370 0.470 0.310
O 0.899 0.038 0.784
O 0.847 0.871 0.093
O 0.855 0.211 0.995
O 0.910 0.757 0.913
O 0.177 0.222 0.801
O 0.166 0.000 0.173
O 0.510 0.976 0.485
O 0.454 0.483 0.057
O 0.448 0.523 0.529
Mn has 6 O at 1.78–1.97 Å; Ag has 4 or 5 O at 2.27–2.67 Å; B has 3 or 4 O at 1.32–1.64 Å.

The relaxation of S19 on the coarser k-mesh, printed by the script:
step   energy/eV  volume/Å³  force/(eV/Å)  pressure/GPa  cycles
   1  -344.11954     381.64        0.2741         0.323      21
   2  -344.12369    375.857        0.2786         1.062      11
   3  -344.14921    376.284        0.2433        -0.123      13
   4  -344.15234    378.354        0.1363        -0.319      11
   5   -344.1634    376.921        0.2792        -0.229      11
   6  -344.16761    375.075        0.6164        -0.346      12
   7  -344.17521    374.733        0.1271         0.114      10
   8  -344.18296     374.91        0.0986        -0.057      10
   9  -344.19195    374.076         0.329        -0.395      12
  10  -344.19778    373.031        0.1572        -0.244      12
  11  -344.20003     372.95        0.1766         0.042      11
  12  -344.20168    372.202        0.0853         0.011      10
  13  -344.19432    372.945        0.1661        -0.188      12
  14  -344.20213    372.932        0.0794        -0.143      10
  15  -344.20295    372.769        0.0217        -0.111      11

VASP's OSZICAR for S19, on the final 5×3×3 k-mesh:
       N       E                     dE             d eps       ncg     rms          rms(c)
DAV:   1     0.379298704872E+04    0.37930E+04   -0.11615E+05 17548   0.183E+03
DAV:   2     0.127000299122E+03   -0.36660E+04   -0.33743E+04 19972   0.967E+02
DAV:   3    -0.423412491927E+03   -0.55041E+03   -0.52606E+03 25464   0.360E+02
DAV:   4    -0.458892427326E+03   -0.35480E+02   -0.34675E+02 26824   0.109E+02
DAV:   5    -0.460569036005E+03   -0.16766E+01   -0.16394E+01 23624   0.194E+01
DAV:   6    -0.460737630704E+03   -0.16859E+00   -0.16667E+00 25960   0.775E+00    0.414E+01
DAV:   7    -0.352354410498E+03    0.10838E+03   -0.48124E+01 24752   0.654E+01    0.205E+01
DAV:   8    -0.345108623303E+03    0.72458E+01   -0.21430E+01 26416   0.449E+01    0.159E+01
DAV:   9    -0.344678580933E+03    0.43004E+00   -0.42261E+00 25720   0.378E+01    0.101E+01
DAV:  10    -0.344102124875E+03    0.57646E+00   -0.22861E+00 25410   0.903E+00    0.720E+00
DAV:  11    -0.344164432489E+03   -0.62308E-01   -0.12276E+00 24618   0.898E+00    0.326E+00
DAV:  12    -0.344193686105E+03   -0.29254E-01   -0.32848E-01 26266   0.626E+00    0.124E+00
DAV:  13    -0.344203198796E+03   -0.95127E-02   -0.64148E-02 25806   0.245E+00    0.470E-01
DAV:  14    -0.344202809570E+03    0.38923E-03   -0.11993E-02 24250   0.815E-01    0.290E-01
DAV:  15    -0.344203388753E+03   -0.57918E-03   -0.38812E-03 25638   0.609E-01    0.121E-01
DAV:  16    -0.344203513297E+03   -0.12454E-03   -0.56257E-04 23250   0.147E-01    0.874E-02
DAV:  17    -0.344203509907E+03    0.33901E-05   -0.29019E-04 25958   0.254E-01    0.317E-02
DAV:  18    -0.344203512170E+03   -0.22628E-05   -0.10584E-04 18490   0.853E-02
   1 F= -.34420351E+03 E0= -.34420351E+03  d E =-.434082E-26  mag=     2.9998

S20, as DFT relaxed it:
P1; a 6.905, b 7.929, c 8.113, α 95.1, β 111.5, γ 113.2
Mn 0.865 0.173 0.489
Ag 0.755 0.508 0.115
Ag 0.846 0.815 0.794
B 0.827 0.516 0.517
B 0.882 0.833 0.428
B 0.962 0.406 0.786
B 0.236 0.613 0.095
B 0.315 0.516 0.686
B 0.239 0.325 0.383
B 0.271 0.181 0.129
B 0.393 0.080 0.902
B 0.548 0.094 0.669
B 0.404 0.876 0.369
B 0.479 0.812 0.952
B 0.916 0.987 0.174
O 0.940 0.983 0.565
O 0.900 0.840 0.267
O 0.819 0.372 0.407
O 0.880 0.530 0.700
O 0.786 0.654 0.450
O 0.030 0.452 0.977
O 0.092 0.013 0.103
O 0.019 0.177 0.331
O 0.346 0.335 0.271
O 0.458 0.697 0.783
O 0.133 0.383 0.714
O 0.360 0.459 0.545
O 0.384 0.213 0.019
O 0.423 0.682 0.060
O 0.237 0.696 0.255
O 0.573 0.996 0.328
O 0.770 0.199 0.681
O 0.313 0.895 0.898
O 0.388 0.933 0.529
O 0.711 0.966 0.035
O 0.502 0.167 0.799
Mn has 6 O at 1.80–2.02 Å; Ag has 6 or 7 O at 2.39–2.82 Å; B has 3 or 4 O at 1.33–1.60 Å.

The relaxation of S20 on the coarser k-mesh, printed by the script:
step   energy/eV  volume/Å³  force/(eV/Å)  pressure/GPa  cycles
   1  -344.40851    374.267        0.1944         0.199      20
   2  -344.42592    366.791        0.2284          0.73      12
   3  -344.44236    365.302        0.0899         0.163      11
   4  -344.44121    366.878        0.0942        -0.244      12
   5  -344.44509     366.04        0.0444        -0.017      11
   6  -344.44487    365.486        0.0406         0.032      10
   7  -344.44543    365.428        0.0196        -0.011      11

VASP's OSZICAR for S20, on the final 4×4×3 k-mesh:
       N       E                     dE             d eps       ncg     rms          rms(c)
DAV:   1     0.377388324129E+04    0.37739E+04   -0.11802E+05 20692   0.182E+03
DAV:   2     0.114951624032E+03   -0.36589E+04   -0.33757E+04 22802   0.972E+02
DAV:   3    -0.426530160885E+03   -0.54148E+03   -0.51586E+03 28984   0.356E+02
DAV:   4    -0.460474540379E+03   -0.33944E+02   -0.33111E+02 30200   0.107E+02
DAV:   5    -0.462055505189E+03   -0.15810E+01   -0.15456E+01 26792   0.190E+01
DAV:   6    -0.462210917224E+03   -0.15541E+00   -0.15373E+00 29088   0.741E+00    0.424E+01
DAV:   7    -0.353327577362E+03    0.10888E+03   -0.52836E+01 27800   0.658E+01    0.212E+01
DAV:   8    -0.345937075820E+03    0.73905E+01   -0.16166E+01 29048   0.233E+01    0.142E+01
DAV:   9    -0.344367468844E+03    0.15696E+01   -0.63625E+00 29688   0.339E+01    0.934E+00
DAV:  10    -0.344414389540E+03   -0.46921E-01   -0.11497E+00 28464   0.197E+01    0.623E+00
DAV:  11    -0.344345271493E+03    0.69118E-01   -0.85194E-01 29486   0.996E+00    0.328E+00
DAV:  12    -0.344436345478E+03   -0.91074E-01   -0.23745E-01 29044   0.455E+00    0.129E+00
DAV:  13    -0.344444302289E+03   -0.79568E-02   -0.72840E-02 29972   0.468E+00    0.517E-01
DAV:  14    -0.344445279380E+03   -0.97709E-03   -0.11855E-02 28978   0.156E+00    0.254E-01
DAV:  15    -0.344447027347E+03   -0.17480E-02   -0.29640E-03 29098   0.882E-01    0.147E-01
DAV:  16    -0.344447155303E+03   -0.12796E-03   -0.60258E-04 29404   0.365E-01    0.743E-02
DAV:  17    -0.344447213974E+03   -0.58671E-04   -0.51961E-04 29220   0.310E-01    0.361E-02
DAV:  18    -0.344447216169E+03   -0.21946E-05   -0.53441E-05 19820   0.140E-01
   1 F= -.34444722E+03 E0= -.34444722E+03  d E =-.571278E-79  mag=     3.0005

S22, as DFT relaxed it:
P1; a 6.758, b 7.203, c 8.451, α 68.3, β 84.3, γ 88.0
Mn 0.969 0.067 0.045
Ag 0.558 0.593 0.435
Ag 0.450 0.171 0.554
B 0.895 0.631 0.614
B 0.286 0.747 0.154
B 0.608 0.304 0.095
B 0.843 0.255 0.310
B 0.192 0.787 0.624
B 0.397 0.766 0.868
B 0.119 0.427 0.352
B 0.716 0.299 0.803
B 0.365 0.257 0.927
B 0.927 0.205 0.597
B 0.633 0.824 0.033
B 0.040 0.899 0.352
O 0.046 0.647 0.706
O 0.249 0.741 0.992
O 0.760 0.277 0.980
O 0.979 0.419 0.253
O 0.176 0.218 0.917
O 0.820 0.863 0.054
O 0.863 0.168 0.763
O 0.134 0.881 0.192
O 0.273 0.558 0.302
O 0.738 0.503 0.679
O 0.651 0.310 0.244
O 0.359 0.801 0.700
O 0.109 0.298 0.526
O 0.511 0.237 0.808
O 0.594 0.779 0.893
O 0.184 0.918 0.460
O 0.803 0.167 0.496
O 0.417 0.320 0.054
O 0.483 0.826 0.153
O 0.896 0.744 0.444
O 0.930 0.088 0.257
Mn has 5 O at 1.79–1.99 Å; Ag has 4 or 5 O at 2.37–2.67 Å; B has 3 or 4 O at 1.34–1.52 Å.

The relaxation of S22 on the coarser k-mesh, printed by the script:
step   energy/eV  volume/Å³  force/(eV/Å)  pressure/GPa  cycles
   1  -344.17567    389.263        0.2975         0.266      21
   2  -344.18751    382.969        0.3208         0.764      12
   3  -344.20978    380.683        0.1205         0.034      13
   4  -344.21839    380.542        0.1219        -0.325      12
   5  -344.22547    379.666        0.1541        -0.476      12
   6   -344.2306    378.928        0.1662        -0.491      12
   7  -344.24257     379.19        0.1201        -0.203      10
   8  -344.25416    378.615         0.128         0.158      12
   9   -344.2616    378.342        0.2054         0.348      13
  10  -344.27348    379.009         0.165         0.259      11
  11   -344.2772    382.761        0.2032        -0.227      12
  12   -344.2868    382.044        0.1383        -0.345      12
  13  -344.29402    380.872        0.1183        -0.047      10
  14  -344.29916    381.023        0.1844        -0.135      12
  15  -344.30344    380.921        0.1454         0.058      10
  16  -344.30406    381.275        0.0778         -0.13      11
  17  -344.30709    380.706        0.0584        -0.098      10
  18  -344.30758    380.434        0.0673        -0.049      10
  19  -344.30754    380.587        0.1159        -0.154      11
  20  -344.30823    380.367        0.0721         -0.02      10
  21  -344.30837    380.339        0.0296         0.025      10

VASP's OSZICAR for S22, on the final 4×4×3 k-mesh:
       N       E                     dE             d eps       ncg     rms          rms(c)
DAV:   1     0.365476959283E+04    0.36548E+04   -0.11803E+05 21408   0.182E+03
DAV:   2     0.997390618109E+02   -0.35550E+04   -0.32694E+04 23034   0.957E+02
DAV:   3    -0.428418472786E+03   -0.52816E+03   -0.50549E+03 28984   0.348E+02
DAV:   4    -0.461232552071E+03   -0.32814E+02   -0.32057E+02 30136   0.105E+02
DAV:   5    -0.462779415389E+03   -0.15469E+01   -0.15131E+01 26720   0.188E+01
DAV:   6    -0.462939515195E+03   -0.16010E+00   -0.15837E+00 29160   0.746E+00    0.431E+01
DAV:   7    -0.353881673547E+03    0.10906E+03   -0.59573E+01 28616   0.676E+01    0.255E+01
DAV:   8    -0.347790428885E+03    0.60912E+01   -0.11119E+01 29240   0.302E+01    0.187E+01
DAV:   9    -0.344248202531E+03    0.35422E+01   -0.10517E+01 29536   0.361E+01    0.109E+01
DAV:  10    -0.344241439788E+03    0.67627E-02   -0.14429E+00 27848   0.117E+01    0.723E+00
DAV:  11    -0.344201930309E+03    0.39509E-01   -0.17586E+00 29216   0.150E+01    0.324E+00
DAV:  12    -0.344288410153E+03   -0.86480E-01   -0.23677E-01 28328   0.325E+00    0.163E+00
DAV:  13    -0.344305889786E+03   -0.17480E-01   -0.10049E-01 28944   0.461E+00    0.495E-01
DAV:  14    -0.344307935809E+03   -0.20460E-02   -0.12572E-02 29040   0.104E+00    0.277E-01
DAV:  15    -0.344309204737E+03   -0.12689E-02   -0.32762E-03 28736   0.461E-01    0.139E-01
DAV:  16    -0.344309628936E+03   -0.42420E-03   -0.10210E-03 28170   0.296E-01    0.716E-02
DAV:  17    -0.344309707972E+03   -0.79036E-04   -0.25533E-04 28656   0.211E-01    0.307E-02
DAV:  18    -0.344309740559E+03   -0.32587E-04   -0.89825E-05 23108   0.665E-02    0.193E-02
DAV:  19    -0.344309744497E+03   -0.39380E-05   -0.83838E-06 11758   0.648E-02
   1 F= -.34430974E+03 E0= -.34430974E+03  d E =-.948235E-37  mag=     3.0000

S23, as DFT relaxed it:
P1; a 6.764, b 7.118, c 8.302, α 108.8, β 100.2, γ 90.9
Mn 0.012 0.475 0.005
Ag 0.010 0.979 0.005
Ag 0.574 0.724 0.579
B 0.123 0.373 0.618
B 0.707 0.260 0.171
B 0.422 0.700 0.155
B 0.182 0.796 0.356
B 0.831 0.177 0.619
B 0.617 0.230 0.849
B 0.903 0.571 0.377
B 0.313 0.686 0.846
B 0.667 0.712 0.987
B 0.108 0.798 0.635
B 0.362 0.232 0.009
B 0.975 0.094 0.355
O 0.984 0.329 0.714
O 0.761 0.299 0.001
O 0.270 0.650 0.006
O 0.034 0.608 0.280
O 0.854 0.671 0.952
O 0.166 0.266 0.029
O 0.177 0.839 0.813
O 0.839 0.106 0.192
O 0.745 0.436 0.318
O 0.275 0.515 0.695
O 0.376 0.733 0.311
O 0.669 0.154 0.691
O 0.928 0.685 0.554
O 0.524 0.758 0.870
O 0.418 0.234 0.858
O 0.841 0.052 0.462
O 0.224 0.860 0.546
O 0.618 0.700 0.136
O 0.497 0.195 0.133
O 0.096 0.280 0.447
O 0.102 0.941 0.288
Mn has 5 O at 1.88–2.15 Å; Ag has 5 O at 2.08–2.88 Å; B has 3 or 4 O at 1.33–1.63 Å.

The relaxation of S23 on the coarser k-mesh, printed by the script:
step   energy/eV  volume/Å³  force/(eV/Å)  pressure/GPa  cycles
   1  -343.98112    370.048        0.3173           0.8      20
   2  -343.95564    377.059        0.3053        -0.354      14
   3  -343.99822    371.901        0.1227        -0.413      12
   4   -343.9986    370.992        0.1446        -0.124      11
   5  -344.00533    371.068        0.0371         0.045      12

VASP's OSZICAR for S23, on the final 4×4×3 k-mesh:
       N       E                     dE             d eps       ncg     rms          rms(c)
DAV:   1     0.384002139823E+04    0.38400E+04   -0.11469E+05 19410   0.181E+03
DAV:   2     0.141767147186E+03   -0.36983E+04   -0.34091E+04 22524   0.964E+02
DAV:   3    -0.422924549146E+03   -0.56469E+03   -0.53862E+03 28824   0.363E+02
DAV:   4    -0.460590061912E+03   -0.37666E+02   -0.36738E+02 30344   0.112E+02
DAV:   5    -0.462370721703E+03   -0.17807E+01   -0.17379E+01 26808   0.199E+01
DAV:   6    -0.462550272934E+03   -0.17955E+00   -0.17740E+00 29248   0.774E+00    0.424E+01
DAV:   7    -0.354009657674E+03    0.10854E+03   -0.66283E+01 28000   0.594E+01    0.248E+01
DAV:   8    -0.347573033889E+03    0.64366E+01   -0.35844E+01 29464   0.253E+01    0.177E+01
DAV:   9    -0.344453467758E+03    0.31196E+01   -0.55722E+00 29032   0.191E+01    0.113E+01
DAV:  10    -0.343931232614E+03    0.52224E+00   -0.21717E+00 29704   0.150E+01    0.873E+00
DAV:  11    -0.343921299967E+03    0.99326E-02   -0.12256E+00 27546   0.933E+00    0.446E+00
DAV:  12    -0.343932476810E+03   -0.11177E-01   -0.54288E-01 29200   0.553E+00    0.277E+00
DAV:  13    -0.343996094644E+03   -0.63618E-01   -0.16885E-01 28626   0.399E+00    0.981E-01
DAV:  14    -0.344006671294E+03   -0.10577E-01   -0.31449E-02 26324   0.174E+00    0.597E-01
DAV:  15    -0.344006400682E+03    0.27061E-03   -0.10315E-02 28012   0.113E+00    0.310E-01
DAV:  16    -0.344007361447E+03   -0.96077E-03   -0.42854E-03 28584   0.557E-01    0.138E-01
DAV:  17    -0.344007494993E+03   -0.13355E-03   -0.77876E-04 26620   0.280E-01    0.651E-02
DAV:  18    -0.344007574067E+03   -0.79074E-04   -0.18511E-04 25554   0.116E-01    0.373E-02
DAV:  19    -0.344007593550E+03   -0.19483E-04   -0.81004E-05 20978   0.939E-02    0.149E-02
DAV:  20    -0.344007598200E+03   -0.46494E-05   -0.15309E-05 13000   0.324E-02
   1 F= -.34400760E+03 E0= -.34400760E+03  d E =-.387811E-25  mag=     4.9996

S24, as DFT relaxed it:
P1; a 6.865, b 7.377, c 8.451, α 113.3, β 93.7, γ 90.5
Mn 0.032 0.927 0.042
Ag 0.427 0.157 0.412
Ag 0.069 0.399 0.991
B 0.104 0.384 0.615
B 0.722 0.256 0.156
B 0.385 0.731 0.119
B 0.143 0.791 0.337
B 0.795 0.237 0.626
B 0.600 0.247 0.871
B 0.890 0.572 0.369
B 0.293 0.706 0.811
B 0.631 0.751 0.939
B 0.073 0.804 0.617
B 0.380 0.174 0.045
B 0.947 0.120 0.349
O 0.956 0.358 0.710
O 0.750 0.261 0.987
O 0.237 0.731 0.994
O 0.024 0.609 0.271
O 0.825 0.771 0.925
O 0.196 0.141 0.076
O 0.151 0.841 0.782
O 0.872 0.127 0.184
O 0.740 0.439 0.303
O 0.260 0.507 0.689
O 0.338 0.760 0.278
O 0.630 0.237 0.708
O 0.918 0.670 0.548
O 0.493 0.770 0.824
O 0.410 0.233 0.911
O 0.791 0.118 0.455
O 0.155 0.892 0.522
O 0.572 0.705 0.074
O 0.531 0.163 0.151
O 0.098 0.270 0.442
O 0.043 0.928 0.263
Mn has 5 O at 1.79–1.97 Å; Ag has 5 or 6 O at 2.31–2.73 Å; B has 3 or 4 O at 1.34–1.56 Å.

The relaxation of S24 on the coarser k-mesh, printed by the script:
step   energy/eV  volume/Å³  force/(eV/Å)  pressure/GPa  cycles
   1  -344.12942    399.121        0.4038          0.36      20
   2  -344.09485    392.503        0.9069         1.256      13
   3  -344.14515    394.287        0.2817         0.483      11
   4   -344.1567    392.115        0.1293        -0.128      13
   5  -344.15694    392.324        0.1368        -0.187      11
   6  -344.16018    392.133        0.0497         0.023      10
   7  -344.16122    391.654        0.0406         0.051      10
   8  -344.16123    392.105        0.0153        -0.058      13

VASP's OSZICAR for S24, on the final 4×4×3 k-mesh:
       N       E                     dE             d eps       ncg     rms          rms(c)
DAV:   1     0.368158563909E+04    0.36816E+04   -0.11691E+05 20700   0.180E+03
DAV:   2     0.115019620783E+03   -0.35666E+04   -0.32751E+04 22926   0.951E+02
DAV:   3    -0.426232634530E+03   -0.54125E+03   -0.51795E+03 28928   0.351E+02
DAV:   4    -0.460557301712E+03   -0.34325E+02   -0.33532E+02 30216   0.106E+02
DAV:   5    -0.462177854568E+03   -0.16206E+01   -0.15852E+01 26792   0.192E+01
DAV:   6    -0.462341050230E+03   -0.16320E+00   -0.16143E+00 29200   0.762E+00    0.424E+01
DAV:   7    -0.353447533523E+03    0.10889E+03   -0.53415E+01 27912   0.658E+01    0.214E+01
DAV:   8    -0.345830964846E+03    0.76166E+01   -0.15289E+01 29000   0.227E+01    0.149E+01
DAV:   9    -0.344023291741E+03    0.18077E+01   -0.69115E+00 29568   0.355E+01    0.960E+00
DAV:  10    -0.344127115546E+03   -0.10382E+00   -0.11879E+00 29288   0.197E+01    0.653E+00
DAV:  11    -0.344047482930E+03    0.79633E-01   -0.10031E+00 29554   0.115E+01    0.337E+00
DAV:  12    -0.344145874257E+03   -0.98391E-01   -0.23353E-01 29064   0.349E+00    0.133E+00
DAV:  13    -0.344158169254E+03   -0.12295E-01   -0.74836E-02 29894   0.442E+00    0.497E-01
DAV:  14    -0.344159929886E+03   -0.17606E-02   -0.12571E-02 28888   0.150E+00    0.245E-01
DAV:  15    -0.344161920736E+03   -0.19908E-02   -0.28854E-03 28432   0.749E-01    0.135E-01
DAV:  16    -0.344162299933E+03   -0.37920E-03   -0.10385E-03 28694   0.375E-01    0.575E-02
DAV:  17    -0.344162421167E+03   -0.12123E-03   -0.24843E-04 28938   0.166E-01    0.337E-02
DAV:  18    -0.344162448251E+03   -0.27084E-04   -0.21843E-05 14276   0.927E-02    0.143E-02
DAV:  19    -0.344162459258E+03   -0.11007E-04   -0.49905E-05 18074   0.494E-02    0.928E-03
DAV:  20    -0.344162460847E+03   -0.15888E-05   -0.72007E-06 12652   0.369E-02
   1 F= -.34416246E+03 E0= -.34416246E+03  d E =-.484050E-17  mag=     2.9999

S25, as DFT relaxed it:
P1; a 6.647, b 7.203, c 8.348, α 68.7, β 81.6, γ 81.4
Mn 0.964 0.114 0.025
Ag 0.444 0.272 0.560
Ag 0.600 0.671 0.422
B 0.929 0.684 0.607
B 0.293 0.718 0.138
B 0.585 0.301 0.123
B 0.830 0.257 0.328
B 0.226 0.835 0.594
B 0.411 0.833 0.838
B 0.084 0.444 0.348
B 0.714 0.382 0.805
B 0.355 0.301 0.929
B 0.923 0.225 0.609
B 0.616 0.877 0.032
B 0.072 0.915 0.325
O 0.077 0.714 0.692
O 0.290 0.716 0.967
O 0.747 0.346 0.988
O 0.920 0.443 0.269
O 0.179 0.251 0.901
O 0.761 0.950 0.083
O 0.855 0.209 0.777
O 0.140 0.889 0.156
O 0.247 0.544 0.282
O 0.769 0.571 0.684
O 0.625 0.278 0.282
O 0.375 0.884 0.667
O 0.090 0.326 0.526
O 0.502 0.368 0.791
O 0.572 0.917 0.865
O 0.234 0.918 0.419
O 0.816 0.159 0.518
O 0.398 0.278 0.091
O 0.495 0.756 0.164
O 0.928 0.777 0.432
O 0.965 0.121 0.245
Mn has 6 O at 1.82–2.12 Å; Ag has 3 or 6 O at 2.20–2.78 Å; B has 3 or 4 O at 1.33–1.51 Å.

The relaxation of S25 on the coarser k-mesh, printed by the script:
step   energy/eV  volume/Å³  force/(eV/Å)  pressure/GPa  cycles
   1  -344.30201    374.648        0.2588         0.357      19
   2   -344.3126    368.609        0.3419         0.849      12
   3  -344.34366    367.466        0.1907         0.605      12
   4  -344.34792    367.001        0.2799         0.493      12
   5  -344.35901    367.624        0.2054        -0.679      12
   6  -344.36535    368.597        0.1263        -0.069      11
   7  -344.36981    366.363        0.0912         0.076      11
   8  -344.37009    366.171        0.0649        -0.053      11
   9  -344.37298    366.248        0.0368        -0.143      11

VASP's OSZICAR for S25, on the final 4×4×3 k-mesh:
       N       E                     dE             d eps       ncg     rms          rms(c)
DAV:   1     0.363738000422E+04    0.36374E+04   -0.11952E+05 22144   0.183E+03
DAV:   2     0.803154323182E+02   -0.35571E+04   -0.32708E+04 23026   0.967E+02
DAV:   3    -0.431401833526E+03   -0.51172E+03   -0.49059E+03 29176   0.348E+02
DAV:   4    -0.461202271805E+03   -0.29800E+02   -0.29142E+02 30128   0.101E+02
DAV:   5    -0.462636533920E+03   -0.14343E+01   -0.14046E+01 26808   0.179E+01
DAV:   6    -0.462780483107E+03   -0.14395E+00   -0.14246E+00 29048   0.703E+00    0.426E+01
DAV:   7    -0.353744231071E+03    0.10904E+03   -0.52896E+01 28120   0.658E+01    0.213E+01
DAV:   8    -0.345904626858E+03    0.78396E+01   -0.14601E+01 28936   0.227E+01    0.148E+01
DAV:   9    -0.344263313564E+03    0.16413E+01   -0.63327E+00 29656   0.348E+01    0.956E+00
DAV:  10    -0.344339902488E+03   -0.76589E-01   -0.11706E+00 28752   0.194E+01    0.649E+00
DAV:  11    -0.344265449121E+03    0.74453E-01   -0.97574E-01 29608   0.108E+01    0.337E+00
DAV:  12    -0.344361877516E+03   -0.96428E-01   -0.23018E-01 29136   0.363E+00    0.126E+00
DAV:  13    -0.344371734966E+03   -0.98574E-02   -0.75583E-02 29938   0.426E+00    0.519E-01
DAV:  14    -0.344372412890E+03   -0.67792E-03   -0.13373E-02 28376   0.178E+00    0.244E-01
DAV:  15    -0.344373791164E+03   -0.13783E-02   -0.27017E-03 29442   0.854E-01    0.135E-01
DAV:  16    -0.344373981925E+03   -0.19076E-03   -0.82947E-04 28690   0.384E-01    0.568E-02
DAV:  17    -0.344374069361E+03   -0.87436E-04   -0.26155E-04 27938   0.137E-01    0.297E-02
DAV:  18    -0.344374073271E+03   -0.39100E-05   -0.20615E-05 15046   0.744E-02
   1 F= -.34437407E+03 E0= -.34437407E+03  d E =-.129191E-65  mag=     3.0006

S26, as DFT relaxed it:
P1; a 4.711, b 9.372, c 9.536, α 117.5, β 91.7, γ 91.1
Mn 0.003 0.978 0.964
Ag 0.493 0.686 0.340
Ag 0.510 0.333 0.684
B 0.029 0.150 0.838
B 0.026 0.857 0.155
B 0.014 0.672 0.845
B 0.007 0.181 0.317
B 0.017 0.831 0.668
B 0.006 0.382 0.222
B 0.310 0.017 0.400
B 0.306 0.596 0.611
B 0.663 0.394 0.403
B 0.719 0.007 0.600
B 0.290 0.413 0.016
B 0.699 0.619 0.016
O 0.850 0.145 0.712
O 0.121 0.459 0.144
O 0.806 0.576 0.871
O 0.236 0.874 0.272
O 0.204 0.710 0.574
O 0.759 0.259 0.401
O 0.808 0.859 0.573
O 0.250 0.273 0.882
O 0.796 0.751 0.147
O 0.194 0.156 0.425
O 0.208 0.576 0.733
O 0.755 0.444 0.296
O 0.173 0.984 0.788
O 0.151 0.275 0.251
O 0.157 0.800 0.993
O 0.867 0.153 0.969
O 0.866 0.789 0.790
O 0.922 0.016 0.174
O 0.497 0.017 0.513
O 0.494 0.523 0.031
O 0.506 0.493 0.525
Mn has 5 O at 1.76–1.96 Å; Ag has 8 or 9 O at 2.46–2.96 Å; B has 3 or 4 O at 1.34–1.58 Å.

The relaxation of S26 on the coarser k-mesh, printed by the script:
step   energy/eV  volume/Å³  force/(eV/Å)  pressure/GPa  cycles
   1  -344.03433    374.107        0.2731         0.321      21
   2  -343.90652    372.434        0.7295        -0.641      16
   3  -344.04137    372.917        0.2632        -0.145      11
   4  -344.04716    373.254         0.067        -0.011      10
   5  -344.04784    373.418        0.0853        -0.026      10
   6  -344.04866    373.077        0.0448         -0.04      12
   7  -344.04862    372.948        0.0323         0.011      11

VASP's OSZICAR for S26, on the final 5×3×3 k-mesh:
       N       E                     dE             d eps       ncg     rms          rms(c)
DAV:   1     0.383103524256E+04    0.38310E+04   -0.11562E+05 16898   0.183E+03
DAV:   2     0.137779513271E+03   -0.36933E+04   -0.34004E+04 20056   0.968E+02
DAV:   3    -0.420775631539E+03   -0.55856E+03   -0.53219E+03 25384   0.357E+02
DAV:   4    -0.458608399408E+03   -0.37833E+02   -0.36960E+02 26856   0.112E+02
DAV:   5    -0.460401420375E+03   -0.17930E+01   -0.17521E+01 23768   0.199E+01
DAV:   6    -0.460583363907E+03   -0.18194E+00   -0.17987E+00 25920   0.786E+00    0.414E+01
DAV:   7    -0.353416283710E+03    0.10717E+03   -0.46525E+01 24984   0.623E+01    0.208E+01
DAV:   8    -0.345542989219E+03    0.78733E+01   -0.14928E+01 25664   0.224E+01    0.137E+01
DAV:   9    -0.344087315512E+03    0.14557E+01   -0.53444E+00 26440   0.290E+01    0.929E+00
DAV:  10    -0.344133629195E+03   -0.46314E-01   -0.14317E+00 25672   0.225E+01    0.631E+00
DAV:  11    -0.343942208200E+03    0.19142E+00   -0.87673E-01 26408   0.124E+01    0.363E+00
DAV:  12    -0.344038777851E+03   -0.96570E-01   -0.29176E-01 26488   0.627E+00    0.158E+00
DAV:  13    -0.344045045836E+03   -0.62680E-02   -0.73787E-02 26000   0.462E+00    0.552E-01
DAV:  14    -0.344045997006E+03   -0.95117E-03   -0.10275E-02 25648   0.926E-01    0.291E-01
DAV:  15    -0.344048689018E+03   -0.26920E-02   -0.43255E-03 26368   0.907E-01    0.222E-01
DAV:  16    -0.344048452954E+03    0.23606E-03   -0.18216E-03 25634   0.723E-01    0.670E-02
DAV:  17    -0.344048645429E+03   -0.19247E-03   -0.50695E-04 22516   0.121E-01    0.370E-02
DAV:  18    -0.344048682296E+03   -0.36866E-04   -0.37198E-05 16066   0.879E-02    0.209E-02
DAV:  19    -0.344048703015E+03   -0.20719E-04   -0.71602E-05 18004   0.884E-02    0.133E-02
DAV:  20    -0.344048706653E+03   -0.36388E-05   -0.93435E-06 11568   0.458E-02
   1 F= -.34404871E+03 E0= -.34404871E+03  d E =-.162218E-11  mag=     3.0002

S27, as DFT relaxed it:
P1; a 6.756, b 7.186, c 8.325, α 109.5, β 100.0, γ 91.4
Mn 0.996 0.482 0.003
Ag 0.988 0.972 0.987
Ag 0.406 0.171 0.380
B 0.109 0.380 0.613
B 0.695 0.263 0.154
B 0.400 0.705 0.152
B 0.158 0.807 0.353
B 0.805 0.201 0.609
B 0.590 0.247 0.838
B 0.886 0.574 0.373
B 0.304 0.689 0.840
B 0.648 0.713 0.986
B 0.092 0.800 0.628
B 0.339 0.235 0.001
B 0.947 0.102 0.342
O 0.970 0.335 0.708
O 0.740 0.298 0.986
O 0.250 0.651 0.999
O 0.015 0.616 0.276
O 0.838 0.673 0.951
O 0.146 0.268 0.027
O 0.167 0.840 0.806
O 0.824 0.112 0.176
O 0.730 0.434 0.305
O 0.266 0.517 0.689
O 0.354 0.759 0.308
O 0.633 0.201 0.676
O 0.919 0.675 0.551
O 0.510 0.765 0.875
O 0.393 0.244 0.852
O 0.802 0.078 0.447
O 0.192 0.881 0.541
O 0.598 0.695 0.133
O 0.479 0.195 0.121
O 0.083 0.284 0.440
O 0.074 0.948 0.280
Mn has 5 O at 1.87–2.13 Å; Ag has 5 or 6 O at 2.08–2.81 Å; B has 3 or 4 O at 1.32–1.58 Å.

The relaxation of S27 on the coarser k-mesh, printed by the script:
step   energy/eV  volume/Å³  force/(eV/Å)  pressure/GPa  cycles
   1  -343.96023    372.442        0.3038          0.82      21
   2  -343.93897    379.639        0.2824        -0.336      13
   3  -343.97606    374.083        0.0801        -0.187      12
   4  -343.97561    373.143        0.1058             0      11
   5   -343.9789    373.612        0.0165        -0.022      12

VASP's OSZICAR for S27, on the final 4×4×3 k-mesh:
       N       E                     dE             d eps       ncg     rms          rms(c)
DAV:   1     0.379841692082E+04    0.37984E+04   -0.11541E+05 19756   0.181E+03
DAV:   2     0.134542460133E+03   -0.36639E+04   -0.33750E+04 22404   0.963E+02
DAV:   3    -0.424093958640E+03   -0.55864E+03   -0.53370E+03 28880   0.362E+02
DAV:   4    -0.460717272934E+03   -0.36623E+02   -0.35693E+02 30296   0.111E+02
DAV:   5    -0.462457244830E+03   -0.17400E+01   -0.16988E+01 26616   0.197E+01
DAV:   6    -0.462633925829E+03   -0.17668E+00   -0.17466E+00 29344   0.780E+00    0.425E+01
DAV:   7    -0.353799098792E+03    0.10883E+03   -0.70144E+01 27760   0.596E+01    0.248E+01
DAV:   8    -0.347451470206E+03    0.63476E+01   -0.37629E+01 29376   0.255E+01    0.178E+01
DAV:   9    -0.344416163594E+03    0.30353E+01   -0.54456E+00 29072   0.187E+01    0.111E+01
DAV:  10    -0.343892474374E+03    0.52369E+00   -0.21239E+00 29740   0.147E+01    0.863E+00
DAV:  11    -0.343896629315E+03   -0.41549E-02   -0.11983E+00 27810   0.906E+00    0.444E+00
DAV:  12    -0.343909266054E+03   -0.12637E-01   -0.51743E-01 29274   0.538E+00    0.270E+00
DAV:  13    -0.343970587407E+03   -0.61321E-01   -0.16361E-01 28620   0.396E+00    0.926E-01
DAV:  14    -0.343980679323E+03   -0.10092E-01   -0.30189E-02 26426   0.169E+00    0.573E-01
DAV:  15    -0.343980692565E+03   -0.13242E-04   -0.98630E-03 28158   0.112E+00    0.290E-01
DAV:  16    -0.343981696222E+03   -0.10037E-02   -0.38127E-03 27642   0.507E-01    0.134E-01
DAV:  17    -0.343981810943E+03   -0.11472E-03   -0.66468E-04 26718   0.284E-01    0.622E-02
DAV:  18    -0.343981888288E+03   -0.77345E-04   -0.19313E-04 24854   0.107E-01    0.344E-02
DAV:  19    -0.343981896743E+03   -0.84548E-05   -0.44082E-05 16804   0.814E-02
   1 F= -.34398190E+03 E0= -.34398190E+03  d E =-.455579E-24  mag=     4.9998

S28, as DFT relaxed it:
P1; a 7.592, b 7.626, c 8.016, α 84.3, β 71.8, γ 62.7
Mn 0.213 0.615 0.523
Ag 0.521 0.446 0.777
Ag 0.969 0.842 0.153
B 0.586 0.270 0.374
B 0.851 0.007 0.509
B 0.344 0.376 0.193
B 0.403 0.672 0.118
B 0.487 0.826 0.313
B 0.284 0.925 0.626
B 0.013 0.165 0.889
B 0.108 0.270 0.132
B 0.989 0.448 0.406
B 0.943 0.458 0.716
B 0.611 0.839 0.001
B 0.813 0.012 0.819
O 0.986 0.815 0.466
O 0.812 0.104 0.661
O 0.472 0.406 0.512
O 0.540 0.283 0.222
O 0.764 0.104 0.381
O 0.325 0.556 0.086
O 0.899 0.044 0.927
O 0.239 0.768 0.663
O 0.195 0.088 0.730
O 0.627 0.849 0.167
O 0.390 0.713 0.291
O 0.437 0.917 0.467
O 0.076 0.155 0.043
O 0.492 0.755 0.982
O 0.873 0.369 0.858
O 0.082 0.524 0.712
O 0.179 0.451 0.370
O 0.944 0.395 0.274
O 0.862 0.483 0.574
O 0.711 0.897 0.856
O 0.302 0.254 0.104
Mn has 5 O at 1.80–1.98 Å; Ag has 5 or 6 O at 2.29–2.73 Å; B has 3 or 4 O at 1.33–1.52 Å.

The relaxation of S28 on the coarser k-mesh, printed by the script:
step   energy/eV  volume/Å³  force/(eV/Å)  pressure/GPa  cycles
   1  -344.26039    397.705         0.322         0.092      19
   2  -344.27182    389.799        0.3391         0.643      12
   3  -344.28479    391.209        0.0587        -0.007      12
   4  -344.28527    391.446        0.0447        -0.043      12
   5  -344.28596     390.96        0.0274         0.003      11

VASP's OSZICAR for S28, on the final 4×4×3 k-mesh:
       N       E                     dE             d eps       ncg     rms          rms(c)
DAV:   1     0.384678674267E+04    0.38468E+04   -0.11538E+05 19000   0.178E+03
DAV:   2     0.151007548094E+03   -0.36958E+04   -0.34050E+04 22684   0.957E+02
DAV:   3    -0.422135599710E+03   -0.57314E+03   -0.54601E+03 28816   0.362E+02
DAV:   4    -0.460898579575E+03   -0.38763E+02   -0.37728E+02 30352   0.113E+02
DAV:   5    -0.462652981826E+03   -0.17544E+01   -0.17149E+01 26792   0.201E+01
DAV:   6    -0.462822756325E+03   -0.16977E+00   -0.16803E+00 29256   0.776E+00    0.427E+01
DAV:   7    -0.353027774105E+03    0.10979E+03   -0.52986E+01 27920   0.663E+01    0.210E+01
DAV:   8    -0.345460029583E+03    0.75677E+01   -0.24950E+01 29568   0.470E+01    0.131E+01
DAV:   9    -0.344935114914E+03    0.52491E+00   -0.76792E+00 27568   0.501E+01    0.926E+00
DAV:  10    -0.344188490379E+03    0.74662E+00   -0.24077E+00 30296   0.121E+01    0.625E+00
DAV:  11    -0.344277417140E+03   -0.88927E-01   -0.12453E+00 28144   0.150E+01    0.236E+00
DAV:  12    -0.344283671943E+03   -0.62548E-02   -0.17378E-01 29586   0.541E+00    0.110E+00
DAV:  13    -0.344283957434E+03   -0.28549E-03   -0.32374E-02 28772   0.317E+00    0.447E-01
DAV:  14    -0.344288029413E+03   -0.40720E-02   -0.15308E-02 29010   0.119E+00    0.245E-01
DAV:  15    -0.344288857391E+03   -0.82798E-03   -0.16775E-03 27974   0.397E-01    0.147E-01
DAV:  16    -0.344289016401E+03   -0.15901E-03   -0.15778E-03 28842   0.444E-01    0.526E-02
DAV:  17    -0.344289031610E+03   -0.15209E-04   -0.18604E-04 26766   0.135E-01    0.330E-02
DAV:  18    -0.344289039016E+03   -0.74060E-05   -0.71330E-05 19562   0.129E-01
   1 F= -.34428904E+03 E0= -.34428904E+03  d E =-.767541E-33  mag=     2.9999

S29, as DFT relaxed it:
P1; a 4.677, b 9.280, c 9.580, α 119.0, β 91.5, γ 91.4
Mn 0.431 0.278 0.944
Ag 0.474 0.637 0.283
Ag 0.237 0.361 0.658
B 0.111 0.018 0.016
B 0.939 0.170 0.877
B 0.941 0.826 0.197
B 0.905 0.118 0.303
B 0.032 0.718 0.820
B 0.008 0.320 0.168
B 0.994 0.799 0.611
B 0.757 0.569 0.951
B 0.711 0.394 0.395
B 0.374 0.632 0.601
B 0.661 0.998 0.608
B 0.276 0.005 0.405
O 0.112 0.266 0.831
O 0.850 0.875 0.537
O 0.136 0.136 0.416
O 0.835 0.665 0.111
O 0.898 0.438 0.313
O 0.290 0.636 0.736
O 0.280 0.375 0.137
O 0.682 0.098 0.772
O 0.203 0.849 0.282
O 0.862 0.594 0.835
O 0.702 0.241 0.378
O 0.260 0.741 0.554
O 0.804 0.264 0.030
O 0.871 0.776 0.724
O 0.777 0.955 0.227
O 0.162 0.068 0.902
O 0.052 0.147 0.168
O 0.112 0.860 0.980
O 0.560 0.440 0.906
O 0.465 0.034 0.526
O 0.533 0.510 0.494
Mn has 6 O at 1.80–2.15 Å; Ag has 4 O at 2.27–2.56 Å; B has 3 or 4 O at 1.33–1.63 Å.

The relaxation of S29 on the coarser k-mesh, printed by the script:
step   energy/eV  volume/Å³  force/(eV/Å)  pressure/GPa  cycles
   1  -344.21608    364.835        0.3227         0.345      19
   2  -344.19297    357.575        0.3469         1.651      12
   3  -344.23121    363.405        0.0491        -0.077      13
   4  -344.23106    363.187        0.0543         0.049      10
   5  -344.23229    363.297         0.013         0.005      11

VASP's OSZICAR for S29, on the final 5×3×3 k-mesh:
       N       E                     dE             d eps       ncg     rms          rms(c)
DAV:   1     0.370961003589E+04    0.37096E+04   -0.11848E+05 18938   0.182E+03
DAV:   2     0.101568617628E+03   -0.36080E+04   -0.33209E+04 20200   0.972E+02
DAV:   3    -0.426181668686E+03   -0.52775E+03   -0.50366E+03 25648   0.353E+02
DAV:   4    -0.458796704124E+03   -0.32615E+02   -0.31876E+02 26744   0.105E+02
DAV:   5    -0.460328353266E+03   -0.15316E+01   -0.14979E+01 23608   0.186E+01
DAV:   6    -0.460484820863E+03   -0.15647E+00   -0.15481E+00 25920   0.750E+00    0.416E+01
DAV:   7    -0.352529477573E+03    0.10796E+03   -0.48101E+01 25200   0.659E+01    0.216E+01
DAV:   8    -0.345688734418E+03    0.68407E+01   -0.17817E+01 25584   0.235E+01    0.147E+01
DAV:   9    -0.344161897169E+03    0.15268E+01   -0.63195E+00 26600   0.328E+01    0.976E+00
DAV:  10    -0.344231896557E+03   -0.69999E-01   -0.13150E+00 25784   0.204E+01    0.664E+00
DAV:  11    -0.344119907740E+03    0.11199E+00   -0.10777E+00 26496   0.125E+01    0.356E+00
DAV:  12    -0.344219895904E+03   -0.99988E-01   -0.28021E-01 26736   0.648E+00    0.164E+00
DAV:  13    -0.344231474239E+03   -0.11578E-01   -0.10714E-01 26140   0.590E+00    0.581E-01
DAV:  14    -0.344230899279E+03    0.57496E-03   -0.12020E-02 25750   0.172E+00    0.310E-01
DAV:  15    -0.344233148036E+03   -0.22488E-02   -0.59003E-03 25964   0.690E-01    0.138E-01
DAV:  16    -0.344233381355E+03   -0.23332E-03   -0.58827E-04 24660   0.211E-01    0.905E-02
DAV:  17    -0.344233512374E+03   -0.13102E-03   -0.78610E-04 25718   0.332E-01    0.391E-02
DAV:  18    -0.344233525318E+03   -0.12944E-04   -0.11577E-04 21788   0.119E-01    0.231E-02
DAV:  19    -0.344233529137E+03   -0.38194E-05   -0.14260E-05 11882   0.570E-02
   1 F= -.34423353E+03 E0= -.34423353E+03  d E =-.635503E-19  mag=     3.0002

S30, as DFT relaxed it:
P1; a 6.796, b 7.270, c 8.203, α 70.4, β 78.9, γ 88.9
Mn 0.016 0.530 0.993
Ag 0.024 0.034 0.979
Ag 0.590 0.555 0.420
B 0.901 0.625 0.610
B 0.323 0.745 0.147
B 0.593 0.291 0.144
B 0.800 0.153 0.365
B 0.200 0.795 0.608
B 0.426 0.764 0.829
B 0.126 0.442 0.346
B 0.703 0.317 0.832
B 0.354 0.285 0.973
B 0.917 0.209 0.611
B 0.676 0.783 0.988
B 0.054 0.900 0.341
O 0.040 0.655 0.709
O 0.283 0.717 0.980
O 0.743 0.346 0.994
O 0.001 0.434 0.238
O 0.164 0.324 0.943
O 0.873 0.757 0.005
O 0.851 0.174 0.792
O 0.186 0.894 0.175
O 0.290 0.568 0.299
O 0.742 0.494 0.680
O 0.635 0.249 0.306
O 0.374 0.791 0.671
O 0.085 0.325 0.524
O 0.500 0.249 0.852
O 0.624 0.780 0.835
O 0.184 0.927 0.454
O 0.798 0.129 0.539
O 0.398 0.291 0.128
O 0.536 0.804 0.122
O 0.926 0.721 0.436
O 0.921 0.055 0.277
Mn has 4 O at 1.87–2.18 Å; Ag has 5 O at 2.09–2.68 Å; B has 3 or 4 O at 1.33–1.52 Å.

The relaxation of S30 on the coarser k-mesh, printed by the script:
step   energy/eV  volume/Å³  force/(eV/Å)  pressure/GPa  cycles
   1  -343.96656    373.729         0.277         0.675      22
   2  -343.94152    381.234        0.2638        -0.554      13
   3  -343.97943    374.941        0.0882        -0.195      12
   4  -343.97932     373.99         0.068        -0.011      11
   5  -343.98153     374.29        0.0177         0.013      12

VASP's OSZICAR for S30, on the final 4×4×3 k-mesh:
       N       E                     dE             d eps       ncg     rms          rms(c)
DAV:   1     0.381968869875E+04    0.38197E+04   -0.11526E+05 19524   0.181E+03
DAV:   2     0.138548962423E+03   -0.36811E+04   -0.33903E+04 22648   0.964E+02
DAV:   3    -0.423654973589E+03   -0.56220E+03   -0.53666E+03 28844   0.362E+02
DAV:   4    -0.460678776596E+03   -0.37024E+02   -0.36058E+02 30408   0.111E+02
DAV:   5    -0.462406124454E+03   -0.17273E+01   -0.16844E+01 26672   0.196E+01
DAV:   6    -0.462583264699E+03   -0.17714E+00   -0.17504E+00 29368   0.781E+00    0.428E+01
DAV:   7    -0.353554318046E+03    0.10903E+03   -0.67441E+01 28016   0.611E+01    0.244E+01
DAV:   8    -0.347063615757E+03    0.64907E+01   -0.35850E+01 29352   0.249E+01    0.172E+01
DAV:   9    -0.344325366843E+03    0.27382E+01   -0.53190E+00 29160   0.185E+01    0.111E+01
DAV:  10    -0.343891487937E+03    0.43388E+00   -0.20876E+00 29840   0.137E+01    0.841E+00
DAV:  11    -0.343870869352E+03    0.20619E-01   -0.13311E+00 27618   0.920E+00    0.405E+00
DAV:  12    -0.343922870559E+03   -0.52001E-01   -0.42305E-01 29664   0.439E+00    0.242E+00
DAV:  13    -0.343974198686E+03   -0.51328E-01   -0.11089E-01 29068   0.322E+00    0.810E-01
DAV:  14    -0.343982349735E+03   -0.81510E-02   -0.17028E-02 26454   0.121E+00    0.504E-01
DAV:  15    -0.343982835870E+03   -0.48613E-03   -0.91176E-03 27876   0.984E-01    0.235E-01
DAV:  16    -0.343983788455E+03   -0.95259E-03   -0.27180E-03 27900   0.389E-01    0.107E-01
DAV:  17    -0.343983893903E+03   -0.10545E-03   -0.47445E-04 27286   0.207E-01    0.525E-02
DAV:  18    -0.343983954349E+03   -0.60446E-04   -0.72135E-05 20412   0.776E-02    0.310E-02
DAV:  19    -0.343983974644E+03   -0.20295E-04   -0.67014E-05 18772   0.890E-02    0.129E-02
DAV:  20    -0.343983980814E+03   -0.61696E-05   -0.16575E-05 13072   0.359E-02
   1 F= -.34398398E+03 E0= -.34398398E+03  d E =-.250021E-11  mag=     4.9999
